# A comparison of methods: K3CrB2O6

The nominal charges in K3CrB2O6 are K +1, Cr +3, B +3 and O -2.

VASP's OUTCAR for polymorph S2, relaxed in r2SCAN+D3(BJ)
  FREE ENERGIE OF THE ION-ELECTRON SYSTEM (eV)
  ---------------------------------------------------
  free  energy   TOTEN  =      -244.49070972 eV
  energy  without entropy=     -244.49070972  energy(sigma->0) =     -244.49070972
 Edisp (eV)   -1.91782
  in kB      -3.25035    -3.48413    -3.34151    -0.00000     0.00000     0.10429
  external pressure =       -3.36 kB  Pullay stress =        0.00 kB
 VOLUME and BASIS-vectors are now :
 -----------------------------------------------------------------------------
  energy-cutoff  :      600.00
  volume of cell :      321.82
      direct lattice vectors                 reciprocal lattice vectors
     6.019857037  0.000000000  0.004494402     0.166057655  0.057436521  0.079356129
    -2.933635105  0.000000000  6.138814627    -0.000121576  0.000000000  0.162839799
     3.009928518 -8.705262602  0.002247201     0.000000000 -0.114873042  0.000000000
  length of vectors
     6.019858714  6.803768070  9.210932184     0.192799102  0.162839845  0.114873042

VASP's OUTCAR for polymorph S2, relaxed in r2SCAN+D4
  FREE ENERGIE OF THE ION-ELECTRON SYSTEM (eV)
  ---------------------------------------------------
  free  energy   TOTEN  =      -243.78016246 eV
  energy  without entropy=     -243.78016246  energy(sigma->0) =     -243.78016246
  Edisp (eV):   -1.19841
  in kB      -3.30968    -3.47949    -3.36076     0.00000     0.00000     0.10258
  external pressure =       -3.38 kB  Pullay stress =        0.00 kB
 VOLUME and BASIS-vectors are now :
 -----------------------------------------------------------------------------
  energy-cutoff  :      600.00
  volume of cell :      323.65
      direct lattice vectors                 reciprocal lattice vectors
     6.036403796  0.000000000  0.003431483     0.165616522  0.057396412  0.079207766
    -2.942798625  0.000000000  6.153134900    -0.000092361  0.000000000  0.162474611
     3.018201898 -8.711345869  0.001715742     0.000000000 -0.114792825  0.000000000
  length of vectors
     6.036404772  6.820640208  9.219386774     0.192346174  0.162474637  0.114792825

VASP's OUTCAR for polymorph S2, relaxed in r2SCAN+rVV10
  FREE ENERGIE OF THE ION-ELECTRON SYSTEM (eV)
  ---------------------------------------------------
  free  energy   TOTEN  =      -237.75942351 eV
  energy  without entropy=     -237.75942351  energy(sigma->0) =     -237.75942351
  in kB      -3.27469    -3.39239    -3.50795     0.00000     0.00000    -0.02842
  external pressure =       -3.39 kB  Pullay stress =        0.00 kB
 VOLUME and BASIS-vectors are now :
 -----------------------------------------------------------------------------
  energy-cutoff  :      600.00
  volume of cell :      321.23
      direct lattice vectors                 reciprocal lattice vectors
     6.006561754 -0.000000000  0.003542070     0.166437689  0.057441176  0.079541962
    -2.935365540 -0.000000000  6.142109672    -0.000095982  0.000000000  0.162764638
     3.003280877 -8.704557224  0.001771035    -0.000000000 -0.114882351 -0.000000000
  length of vectors
     6.006562799  6.807487207  9.208095114     0.193204339  0.162764666  0.114882351

VASP's OUTCAR for polymorph S4, relaxed in r2SCAN+D3(BJ)
  FREE ENERGIE OF THE ION-ELECTRON SYSTEM (eV)
  ---------------------------------------------------
  free  energy   TOTEN  =      -244.32934967 eV
  energy  without entropy=     -244.32934967  energy(sigma->0) =     -244.32934967
 Edisp (eV)   -1.87968
  in kB      -3.26916    -3.08896    -3.18635     0.00000    -0.00000     0.02779
  external pressure =       -3.18 kB  Pullay stress =        0.00 kB
 VOLUME and BASIS-vectors are now :
 -----------------------------------------------------------------------------
  energy-cutoff  :      600.00
  volume of cell :      328.18
      direct lattice vectors                 reciprocal lattice vectors
    -6.127581592  0.000000000 -0.005375337    -0.163155601 -0.079599249 -0.046647080
    -3.063790796  6.281466288 -0.002687669     0.000000000  0.159198498 -0.000000000
     2.437075971 -0.000000000 -8.524061777     0.000102887  0.000000000 -0.117285548
  length of vectors
     6.127583949  6.988822504  8.865605928     0.187434630  0.159198498  0.117285593

VASP's OUTCAR for polymorph S4, relaxed in r2SCAN+D4
  FREE ENERGIE OF THE ION-ELECTRON SYSTEM (eV)
  ---------------------------------------------------
  free  energy   TOTEN  =      -243.63267544 eV
  energy  without entropy=     -243.63267544  energy(sigma->0) =     -243.63267544
  Edisp (eV):   -1.17352
  in kB      -3.40625    -3.25882    -3.30258     0.00000    -0.00000     0.02428
  external pressure =       -3.32 kB  Pullay stress =        0.00 kB
 VOLUME and BASIS-vectors are now :
 -----------------------------------------------------------------------------
  energy-cutoff  :      600.00
  volume of cell :      330.11
      direct lattice vectors                 reciprocal lattice vectors
    -6.143650062  0.000000000 -0.007501506    -0.162712803 -0.079345693 -0.046588076
    -3.071825031  6.301539293 -0.003750753     0.000000000  0.158691385 -0.000000000
     2.440522073 -0.000000000 -8.523730033     0.000143199  0.000000000 -0.117278529
  length of vectors
     6.143654642  7.010386619  8.866234920     0.186926841  0.158691385  0.117278616

VASP's OUTCAR for polymorph S4, relaxed in r2SCAN+rVV10
  FREE ENERGIE OF THE ION-ELECTRON SYSTEM (eV)
  ---------------------------------------------------
  free  energy   TOTEN  =      -237.59195787 eV
  energy  without entropy=     -237.59195787  energy(sigma->0) =     -237.59195787
  in kB      -3.73221    -3.94153    -3.61624     0.00000    -0.00000    -0.10110
  external pressure =       -3.76 kB  Pullay stress =        0.00 kB
 VOLUME and BASIS-vectors are now :
 -----------------------------------------------------------------------------
  energy-cutoff  :      600.00
  volume of cell :      327.85
      direct lattice vectors                 reciprocal lattice vectors
    -6.118356355  0.000000000  0.014100586    -0.163549503 -0.079597832 -0.046391031
    -3.059178178  6.281578133  0.007050293     0.000000000  0.159195664 -0.000000000
     2.421230224 -0.000000000 -8.535938668    -0.000270169  0.000000000 -0.117228366
  length of vectors
     6.118372604  6.986905228  8.872688699     0.187713565  0.159195664  0.117228677

VASP's OUTCAR for polymorph S9, relaxed in r2SCAN+D3(BJ)
  FREE ENERGIE OF THE ION-ELECTRON SYSTEM (eV)
  ---------------------------------------------------
  free  energy   TOTEN  =      -488.23927639 eV
  energy  without entropy=     -488.23927639  energy(sigma->0) =     -488.23927639
 Edisp (eV)   -3.52373
  in kB      -3.82755    -3.70843    -3.75659     0.00000     0.00000     0.00000
  external pressure =       -3.76 kB  Pullay stress =        0.00 kB
 VOLUME and BASIS-vectors are now :
 -----------------------------------------------------------------------------
  energy-cutoff  :      600.00
  volume of cell :      696.44
      direct lattice vectors                 reciprocal lattice vectors
     6.279614208  0.000000000  0.000000000     0.159245452  0.000000000  0.000000000
     0.000000000  7.570711049  0.000000000     0.000000000  0.132087989  0.000000000
     0.000000000  0.000000000 14.649194637     0.000000000  0.000000000  0.068263138
  length of vectors
     6.279614208  7.570711049 14.649194637     0.159245452  0.132087989  0.068263138

VASP's OUTCAR for polymorph S9, relaxed in r2SCAN+D4
  FREE ENERGIE OF THE ION-ELECTRON SYSTEM (eV)
  ---------------------------------------------------
  free  energy   TOTEN  =      -486.97447175 eV
  energy  without entropy=     -486.97447175  energy(sigma->0) =     -486.97447175
  Edisp (eV):   -2.24274
  in kB      -2.45714    -2.05746    -2.45793     0.00000     0.00000     0.00000
  external pressure =       -2.32 kB  Pullay stress =        0.00 kB
 VOLUME and BASIS-vectors are now :
 -----------------------------------------------------------------------------
  energy-cutoff  :      600.00
  volume of cell :      700.09
      direct lattice vectors                 reciprocal lattice vectors
     6.301033426  0.000000000  0.000000000     0.158704126  0.000000000  0.000000000
     0.000000000  7.566875627  0.000000000     0.000000000  0.132154941  0.000000000
     0.000000000  0.000000000 14.683414784     0.000000000  0.000000000  0.068104049
  length of vectors
     6.301033426  7.566875627 14.683414784     0.158704126  0.132154941  0.068104049

VASP's OUTCAR for polymorph S9, relaxed in r2SCAN+rVV10
  FREE ENERGIE OF THE ION-ELECTRON SYSTEM (eV)
  ---------------------------------------------------
  free  energy   TOTEN  =      -474.72556422 eV
  energy  without entropy=     -474.72556422  energy(sigma->0) =     -474.72556422
  in kB      -2.93690    -2.64659    -3.16071     0.00000     0.00000     0.00000
  external pressure =       -2.91 kB  Pullay stress =        0.00 kB
 VOLUME and BASIS-vectors are now :
 -----------------------------------------------------------------------------
  energy-cutoff  :      600.00
  volume of cell :      693.12
      direct lattice vectors                 reciprocal lattice vectors
     6.257602449  0.000000000  0.000000000     0.159805614  0.000000000  0.000000000
     0.000000000  7.551547456  0.000000000     0.000000000  0.132423190  0.000000000
     0.000000000  0.000000000 14.667828536     0.000000000  0.000000000  0.068176417
  length of vectors
     6.257602449  7.551547456 14.667828536     0.159805614  0.132423190  0.068176417

VASP's OUTCAR for polymorph S5, relaxed in r2SCAN+D3(BJ)
  FREE ENERGIE OF THE ION-ELECTRON SYSTEM (eV)
  ---------------------------------------------------
  free  energy   TOTEN  =      -488.49538451 eV
  energy  without entropy=     -488.49538451  energy(sigma->0) =     -488.49538451
 Edisp (eV)   -3.79885
  in kB      -3.46922    -3.59685    -3.63971    -0.04944    -0.01823     0.09158
  external pressure =       -3.57 kB  Pullay stress =        0.00 kB
 VOLUME and BASIS-vectors are now :
 -----------------------------------------------------------------------------
  energy-cutoff  :      600.00
  volume of cell :      649.96
      direct lattice vectors                 reciprocal lattice vectors
     6.919428140 -0.005038853  0.013973477     0.144483094  0.021434240  0.026308351
    -1.321052266  8.913301638 -0.006846956     0.000013226  0.112219887  0.033917132
    -1.446370778 -3.184858221 10.538142265    -0.000191575  0.000044491  0.094880538
  length of vectors
     6.919444084  9.010669901 11.103501822     0.148414691  0.117233421  0.094880742

VASP's OUTCAR for polymorph S5, relaxed in r2SCAN+D4
  FREE ENERGIE OF THE ION-ELECTRON SYSTEM (eV)
  ---------------------------------------------------
  free  energy   TOTEN  =      -487.08737437 eV
  energy  without entropy=     -487.08737437  energy(sigma->0) =     -487.08737437
  Edisp (eV):   -2.37146
  in kB      -3.57112    -3.64584    -3.72344    -0.05656     0.00345     0.09526
  external pressure =       -3.65 kB  Pullay stress =        0.00 kB
 VOLUME and BASIS-vectors are now :
 -----------------------------------------------------------------------------
  energy-cutoff  :      600.00
  volume of cell :      654.20
      direct lattice vectors                 reciprocal lattice vectors
     6.937162177 -0.004820217  0.010632905     0.144125702  0.021423687  0.026323813
    -1.324139552  8.924235104 -0.013200258     0.000025918  0.112108429  0.033912615
    -1.455330252 -3.197083941 10.570042330    -0.000144950  0.000118454  0.094622871
  length of vectors
     6.937172000  9.021945023 11.138452618     0.148068010  0.117125428  0.094623057

VASP's OUTCAR for polymorph S5, relaxed in r2SCAN+rVV10
  FREE ENERGIE OF THE ION-ELECTRON SYSTEM (eV)
  ---------------------------------------------------
  free  energy   TOTEN  =      -475.02796916 eV
  energy  without entropy=     -475.02796916  energy(sigma->0) =     -475.02796916
  in kB      -4.12389    -4.10975    -3.82235    -0.04172    -0.02829     0.25373
  external pressure =       -4.02 kB  Pullay stress =        0.00 kB
 VOLUME and BASIS-vectors are now :
 -----------------------------------------------------------------------------
  energy-cutoff  :      600.00
  volume of cell :      648.93
      direct lattice vectors                 reciprocal lattice vectors
     6.912480802  0.001484643 -0.003605961     0.144675148  0.021298519  0.026567934
    -1.315142468  8.910359089  0.018479973    -0.000006299  0.112157266  0.034101987
    -1.462330389 -3.201717806 10.529788220     0.000049556 -0.000189544  0.094917920
  length of vectors
     6.912481902  9.006910698 11.102515348     0.148628330  0.117227121  0.094918122

VASP's OUTCAR for polymorph S41, relaxed in r2SCAN+D3(BJ)
  FREE ENERGIE OF THE ION-ELECTRON SYSTEM (eV)
  ---------------------------------------------------
  free  energy   TOTEN  =      -243.99381343 eV
  energy  without entropy=     -243.99381343  energy(sigma->0) =     -243.99381343
 Edisp (eV)   -1.92979
  in kB      -3.50822    -3.82331    -3.54902     0.00000     0.00000     0.00045
  external pressure =       -3.63 kB  Pullay stress =        0.00 kB
 VOLUME and BASIS-vectors are now :
 -----------------------------------------------------------------------------
  energy-cutoff  :      600.00
  volume of cell :      318.96
      direct lattice vectors                 reciprocal lattice vectors
    -4.676913435  0.000000000 -0.000880987    -0.213800615  0.000000000 -0.082896907
     2.294072779 -0.000000000 -5.916676405     0.000031835  0.000000000 -0.169001463
    -0.000000000-11.525724730 -0.000000000    -0.000000000 -0.086762440  0.000000000
  length of vectors
     4.676913518  6.345851369 11.525724730     0.229308962  0.169001466  0.086762440

VASP's OUTCAR for polymorph S41, relaxed in r2SCAN+D4
  FREE ENERGIE OF THE ION-ELECTRON SYSTEM (eV)
  ---------------------------------------------------
  free  energy   TOTEN  =      -243.27150952 eV
  energy  without entropy=     -243.27150952  energy(sigma->0) =     -243.27150952
  Edisp (eV):   -1.19544
  in kB      -3.55973    -3.87890    -3.66413     0.00000     0.00000     0.00361
  external pressure =       -3.70 kB  Pullay stress =        0.00 kB
 VOLUME and BASIS-vectors are now :
 -----------------------------------------------------------------------------
  energy-cutoff  :      600.00
  volume of cell :      321.44
      direct lattice vectors                 reciprocal lattice vectors
    -4.680008161  0.000000000 -0.001132558    -0.213654830  0.000000000 -0.082689787
     2.295273419 -0.000000000 -5.930554087     0.000040802  0.000000000 -0.168602517
    -0.000000000-11.580193553 -0.000000000    -0.000000000 -0.086354342  0.000000000
  length of vectors
     4.680008298  6.359225727 11.580193553     0.229098204  0.168602522  0.086354342

VASP's OUTCAR for polymorph S41, relaxed in r2SCAN+rVV10
  FREE ENERGIE OF THE ION-ELECTRON SYSTEM (eV)
  ---------------------------------------------------
  free  energy   TOTEN  =      -237.29022376 eV
  energy  without entropy=     -237.29022376  energy(sigma->0) =     -237.29022376
  in kB      -3.27010    -3.89413    -3.51814     0.00000     0.00000    -0.10302
  external pressure =       -3.56 kB  Pullay stress =        0.00 kB
 VOLUME and BASIS-vectors are now :
 -----------------------------------------------------------------------------
  energy-cutoff  :      600.00
  volume of cell :      318.30
      direct lattice vectors                 reciprocal lattice vectors
    -4.676274144  0.000000000  0.010551035    -0.214031639  0.000000000 -0.082514912
     2.281532401 -0.000000000 -5.917962036    -0.000381593  0.000000000 -0.169124204
     0.000000000-11.511869547 -0.000000000     0.000000000 -0.086866863  0.000000000
  length of vectors
     4.676286047  6.342528263 11.511869547     0.229386689  0.169124634  0.086866863

VASP's OUTCAR for KCrO2, relaxed in r2SCAN+D3(BJ)
  FREE ENERGIE OF THE ION-ELECTRON SYSTEM (eV)
  ---------------------------------------------------
  free  energy   TOTEN  =       -92.84489978 eV
  energy  without entropy=      -92.84489978  energy(sigma->0) =      -92.84489978
 Edisp (eV)   -0.92785
  in kB      -9.39741    -9.39741    -9.33046     0.00000     0.00000     0.00000
  external pressure =       -9.38 kB  Pullay stress =        0.00 kB
 VOLUME and BASIS-vectors are now :
 -----------------------------------------------------------------------------
  energy-cutoff  :      600.00
  volume of cell :       94.80
      direct lattice vectors                 reciprocal lattice vectors
     3.044322026  0.000000000  0.000000000     0.328480362  0.189648225 -0.000000000
    -1.522161013  2.636460212  0.000000000     0.000000000  0.379296450  0.000000000
     0.000000000  0.000000000 11.811639008     0.000000000 -0.000000000  0.084662256
  length of vectors
     3.044322026  3.044322026 11.811639008     0.379296450  0.379296450  0.084662256

VASP's OUTCAR for KCrO2, relaxed in r2SCAN+D4
  FREE ENERGIE OF THE ION-ELECTRON SYSTEM (eV)
  ---------------------------------------------------
  free  energy   TOTEN  =       -92.48690965 eV
  energy  without entropy=      -92.48690965  energy(sigma->0) =      -92.48690965
  Edisp (eV):   -0.56667
  in kB      -9.09501    -9.09501    -9.00697     0.00000     0.00000     0.00000
  external pressure =       -9.07 kB  Pullay stress =        0.00 kB
 VOLUME and BASIS-vectors are now :
 -----------------------------------------------------------------------------
  energy-cutoff  :      600.00
  volume of cell :       95.23
      direct lattice vectors                 reciprocal lattice vectors
     3.048576451  0.000000000  0.000000000     0.328021953  0.189383563 -0.000000000
    -1.524288225  2.640144652  0.000000000     0.000000000  0.378767125  0.000000000
     0.000000000  0.000000000 11.831572815     0.000000000 -0.000000000  0.084519617
  length of vectors
     3.048576451  3.048576451 11.831572815     0.378767125  0.378767125  0.084519617

VASP's OUTCAR for KCrO2, relaxed in r2SCAN+rVV10
  FREE ENERGIE OF THE ION-ELECTRON SYSTEM (eV)
  ---------------------------------------------------
  free  energy   TOTEN  =       -90.08490708 eV
  energy  without entropy=      -90.08490708  energy(sigma->0) =      -90.08490708
  in kB      -9.84817    -9.84817    -9.40950     0.00000    -0.00000     0.00000
  external pressure =       -9.70 kB  Pullay stress =        0.00 kB
 VOLUME and BASIS-vectors are now :
 -----------------------------------------------------------------------------
  energy-cutoff  :      600.00
  volume of cell :       94.87
      direct lattice vectors                 reciprocal lattice vectors
     3.045383588  0.000000000  0.000000000     0.328365860  0.189582117 -0.000000000
    -1.522691794  2.637379552  0.000000000     0.000000000  0.379164235  0.000000000
     0.000000000  0.000000000 11.811277096     0.000000000 -0.000000000  0.084664850
  length of vectors
     3.045383588  3.045383588 11.811277096     0.379164235  0.379164235  0.084664850

VASP's OUTCAR for KBO2, relaxed in r2SCAN+D3(BJ)
  FREE ENERGIE OF THE ION-ELECTRON SYSTEM (eV)
  ---------------------------------------------------
  free  energy   TOTEN  =      -227.90603914 eV
  energy  without entropy=     -227.90603914  energy(sigma->0) =     -227.90603914
 Edisp (eV)   -1.63408
  in kB      -1.36967    -1.36967    -1.58820    -0.00000     0.00000     0.00000
  external pressure =       -1.44 kB  Pullay stress =        0.00 kB
 VOLUME and BASIS-vectors are now :
 -----------------------------------------------------------------------------
  energy-cutoff  :      600.00
  volume of cell :      331.84
      direct lattice vectors                 reciprocal lattice vectors
     0.000000000  0.000000000  7.111768975     0.000000000 -0.090824158  0.140611992
     6.356791868  3.670095496  2.370589658     0.078656028  0.136236237 -0.000000000
    -6.356791868  3.670095496  2.370589658    -0.078656028  0.136236237 -0.000000000
  length of vectors
     7.111768975  7.713501094  7.713501094     0.167394026  0.157312056  0.157312056

VASP's OUTCAR for KBO2, relaxed in r2SCAN+D4
  FREE ENERGIE OF THE ION-ELECTRON SYSTEM (eV)
  ---------------------------------------------------
  free  energy   TOTEN  =      -227.30870923 eV
  energy  without entropy=     -227.30870923  energy(sigma->0) =     -227.30870923
  Edisp (eV):   -1.02523
  in kB      -1.42312    -1.42312    -1.63840    -0.00000    -0.00000     0.00000
  external pressure =       -1.49 kB  Pullay stress =        0.00 kB
 VOLUME and BASIS-vectors are now :
 -----------------------------------------------------------------------------
  energy-cutoff  :      600.00
  volume of cell :      334.77
      direct lattice vectors                 reciprocal lattice vectors
     0.000000000  0.000000000  7.162593811     0.000000000 -0.090748028  0.139614227
     6.362124691  3.673174403  2.387531270     0.078590098  0.136122042 -0.000000000
    -6.362124691  3.673174403  2.387531270    -0.078590098  0.136122042 -0.000000000
  length of vectors
     7.162593811  7.724580658  7.724580658     0.166515276  0.157180195  0.157180195

VASP's OUTCAR for KBO2, relaxed in r2SCAN+rVV10
  FREE ENERGIE OF THE ION-ELECTRON SYSTEM (eV)
  ---------------------------------------------------
  free  energy   TOTEN  =      -221.97233822 eV
  energy  without entropy=     -221.97233822  energy(sigma->0) =     -221.97233822
  in kB      -1.01364    -1.01364    -1.29619    -0.00000    -0.00000    -0.00000
  external pressure =       -1.11 kB  Pullay stress =        0.00 kB
 VOLUME and BASIS-vectors are now :
 -----------------------------------------------------------------------------
  energy-cutoff  :      600.00
  volume of cell :      330.33
      direct lattice vectors                 reciprocal lattice vectors
    -0.000000000  0.000000000  7.085390797    -0.078689035  0.045431135  0.141135476
     0.000000000 -7.337112117  2.361796932     0.078689035 -0.136293406  0.000000000
     6.354125484  3.668556059  2.361796932     0.157378069  0.000000000  0.000000000
  length of vectors
     7.085390797  7.707872532  7.707872532     0.167854624  0.157378069  0.157378069

VASP's OUTCAR for KCr3O5, relaxed in r2SCAN+D3(BJ)
  FREE ENERGIE OF THE ION-ELECTRON SYSTEM (eV)
  ---------------------------------------------------
  free  energy   TOTEN  =      -221.58096332 eV
  energy  without entropy=     -221.58096332  energy(sigma->0) =     -221.58096332
 Edisp (eV)   -1.82206
  in kB     -12.47313   -12.70361   -12.62141    -0.00000    -0.00000    -0.03510
  external pressure =      -12.60 kB  Pullay stress =        0.00 kB
 VOLUME and BASIS-vectors are now :
 -----------------------------------------------------------------------------
  energy-cutoff  :      600.00
  volume of cell :      203.30
      direct lattice vectors                 reciprocal lattice vectors
     0.000000000 -2.957255137 -0.000000000    -0.061070636 -0.338151412 -0.041201730
    -8.187073644  1.478627568 -0.000247644    -0.122144875 -0.000000000  0.036686792
    -2.522099534  1.478627568 -8.397069111     0.000003602  0.000000000 -0.119090253
  length of vectors
     2.957255137  8.319526093  8.891461927     0.346083202  0.127535451  0.119090253

VASP's OUTCAR for KCr3O5, relaxed in r2SCAN+D4
  FREE ENERGIE OF THE ION-ELECTRON SYSTEM (eV)
  ---------------------------------------------------
  free  energy   TOTEN  =      -221.21521976 eV
  energy  without entropy=     -221.21521976  energy(sigma->0) =     -221.21521976
  Edisp (eV):   -1.45184
  in kB     -12.03863   -12.64928   -12.52025    -0.00000     0.00000    -0.08201
  external pressure =      -12.40 kB  Pullay stress =        0.00 kB
 VOLUME and BASIS-vectors are now :
 -----------------------------------------------------------------------------
  energy-cutoff  :      600.00
  volume of cell :      203.92
      direct lattice vectors                 reciprocal lattice vectors
     0.000000000 -2.959006072  0.000000000    -0.060943064 -0.337951317 -0.041192291
    -8.204482747  1.479503036  0.000153417    -0.121883902  0.000000000  0.036669742
    -2.527050301  1.479503036 -8.399479641    -0.000002226  0.000000000 -0.119054324
  length of vectors
     2.959006072  8.336813924  8.895289242     0.345864070  0.127280618  0.119054324

VASP's OUTCAR for KCr3O5, relaxed in r2SCAN+rVV10
  FREE ENERGIE OF THE ION-ELECTRON SYSTEM (eV)
  ---------------------------------------------------
  free  energy   TOTEN  =      -215.40893189 eV
  energy  without entropy=     -215.40893189  energy(sigma->0) =     -215.40893189
  in kB     -12.46442   -12.43548   -12.26493    -0.00000    -0.00000    -0.08663
  external pressure =      -12.39 kB  Pullay stress =        0.00 kB
 VOLUME and BASIS-vectors are now :
 -----------------------------------------------------------------------------
  energy-cutoff  :      600.00
  volume of cell :      203.14
      direct lattice vectors                 reciprocal lattice vectors
     0.000000000 -2.957424571 -0.000000000    -0.061076274 -0.338132039 -0.041275769
    -8.179851504  1.478712286 -0.009815584    -0.122295449 -0.000000000  0.036535353
    -2.509543757  1.478712286 -8.400241268     0.000142901  0.000000000 -0.119086891
  length of vectors
     2.957424571  8.312439895  8.890919708     0.346074090  0.127636237  0.119086977

VASP's OUTCAR for K4B2O5, relaxed in r2SCAN+D3(BJ)
  FREE ENERGIE OF THE ION-ELECTRON SYSTEM (eV)
  ---------------------------------------------------
  free  energy   TOTEN  =      -208.37856821 eV
  energy  without entropy=     -208.37856821  energy(sigma->0) =     -208.37856821
 Edisp (eV)   -1.81819
  in kB      -1.01956    -1.04352    -0.96344     0.00000     0.00000     0.05289
  external pressure =       -1.01 kB  Pullay stress =        0.00 kB
 VOLUME and BASIS-vectors are now :
 -----------------------------------------------------------------------------
  energy-cutoff  :      600.00
  volume of cell :      327.42
      direct lattice vectors                 reciprocal lattice vectors
    -2.226491970 -0.000000000  6.274530879     0.000113256  0.000000000  0.159414653
     5.793185565 -4.504925791 -0.004115781     0.086330064 -0.110989620  0.030633875
     5.793185565  4.504925791 -0.004115781     0.086330064  0.110989620  0.030633875
  length of vectors
     6.657852825  7.338621963  7.338621963     0.159414694  0.143909729  0.143909729

VASP's OUTCAR for K4B2O5, relaxed in r2SCAN+D4
  FREE ENERGIE OF THE ION-ELECTRON SYSTEM (eV)
  ---------------------------------------------------
  free  energy   TOTEN  =      -207.49667439 eV
  energy  without entropy=     -207.49667439  energy(sigma->0) =     -207.49667439
  Edisp (eV):   -0.92145
  in kB      -1.11366    -1.33951    -1.34407     0.00000     0.00000    -0.04471
  external pressure =       -1.27 kB  Pullay stress =        0.00 kB
 VOLUME and BASIS-vectors are now :
 -----------------------------------------------------------------------------
  energy-cutoff  :      600.00
  volume of cell :      330.86
      direct lattice vectors                 reciprocal lattice vectors
    -2.231563454 -0.000000000  6.318960101     0.000156214  0.000000000  0.158309055
     5.801874871 -4.513926186 -0.005725096     0.086209081 -0.110768316  0.030445047
     5.801874871  4.513926186 -0.005725096     0.086209081  0.110768316  0.030445047
  length of vectors
     6.701427624  7.351007714  7.351007714     0.158309132  0.143626342  0.143626342

VASP's OUTCAR for K4B2O5, relaxed in r2SCAN+rVV10
  FREE ENERGIE OF THE ION-ELECTRON SYSTEM (eV)
  ---------------------------------------------------
  free  energy   TOTEN  =      -202.33251505 eV
  energy  without entropy=     -202.33251505  energy(sigma->0) =     -202.33251505
  in kB      -0.95476    -0.94602    -1.27059    -0.00000     0.00000     0.12497
  external pressure =       -1.06 kB  Pullay stress =        0.00 kB
 VOLUME and BASIS-vectors are now :
 -----------------------------------------------------------------------------
  energy-cutoff  :      600.00
  volume of cell :      327.04
      direct lattice vectors                 reciprocal lattice vectors
    -2.238126080 -0.000000000  6.256388190    -0.000381778  0.000000000  0.159700054
     5.796082606 -4.505443761  0.013856092     0.086191450 -0.110976860  0.030833658
     5.796082606  4.505443761  0.013856092     0.086191450  0.110976860  0.030833658
  length of vectors
     6.644667150  7.341238931  7.341238931     0.159700510  0.143859459  0.143859459
